# A comparison of methods: VCo5F20 (part 2 of 2)

The nominal charges in VCo5F20 are V +5, Co +3 and F -1.

VASP's OUTCAR for polymorph S9, relaxed in r2SCAN+rVV10
  FREE ENERGIE OF THE ION-ELECTRON SYSTEM (eV)
  ---------------------------------------------------
  free  energy   TOTEN  =      -201.74457711 eV
  energy  without entropy=     -201.74457711  energy(sigma->0) =     -201.74457711
  in kB     -14.53353   -14.22740   -14.34025     0.06405     0.12955    -0.02958
  external pressure =      -14.37 kB  Pullay stress =        0.00 kB
 VOLUME and BASIS-vectors are now :
 -----------------------------------------------------------------------------
  energy-cutoff  :      600.00
  volume of cell :      302.18
      direct lattice vectors                 reciprocal lattice vectors
     4.839348821  0.001763361 -0.009654555     0.206638581 -0.001859000 -0.000735941
     0.047478006  5.292046047 -0.036858724    -0.000135443  0.188731277 -0.033420050
     0.060744839  2.086835970 11.784631910     0.000168865  0.000588771  0.084751147
  length of vectors
     4.839358773  5.292387371 11.968129493     0.206648253  0.191667455  0.084753361

VASP's OUTCAR for polymorph S46, relaxed in r2SCAN+D3(BJ)
  FREE ENERGIE OF THE ION-ELECTRON SYSTEM (eV)
  ---------------------------------------------------
  free  energy   TOTEN  =      -420.80737524 eV
  energy  without entropy=     -420.80737524  energy(sigma->0) =     -420.80737524
 Edisp (eV)   -2.06594
  in kB     -11.68442   -11.69104   -12.22430     0.15717     0.15031    -0.07911
  external pressure =      -11.87 kB  Pullay stress =        0.00 kB
 VOLUME and BASIS-vectors are now :
 -----------------------------------------------------------------------------
  energy-cutoff  :      600.00
  volume of cell :      681.98
      direct lattice vectors                 reciprocal lattice vectors
     7.256654996 -0.004113922  0.007681130     0.137845240 -0.000257068 -0.038588579
     0.014062632  7.251747075  0.001924742     0.000080961  0.137898346 -0.002630094
     3.629483395  0.245118580 12.963524596    -0.000081688 -0.000020322  0.077162770
  length of vectors
     7.256660227  7.251760966 13.464256489     0.143144873  0.137923448  0.077162816

VASP's OUTCAR for polymorph S46, relaxed in r2SCAN+D4
  FREE ENERGIE OF THE ION-ELECTRON SYSTEM (eV)
  ---------------------------------------------------
  free  energy   TOTEN  =      -420.80979519 eV
  energy  without entropy=     -420.80979519  energy(sigma->0) =     -420.80979519
  Edisp (eV):   -2.06597
  in kB     -11.77105   -11.69798   -12.39095     0.13631     0.15298    -0.13773
  external pressure =      -11.95 kB  Pullay stress =        0.00 kB
 VOLUME and BASIS-vectors are now :
 -----------------------------------------------------------------------------
  energy-cutoff  :      600.00
  volume of cell :      683.00
      direct lattice vectors                 reciprocal lattice vectors
     7.259226797 -0.004187073  0.007706804     0.137796503 -0.000257963 -0.038556098
     0.013995836  7.253839043  0.001487648     0.000082297  0.137858414 -0.002619599
     3.630808055  0.244377017 12.974591338    -0.000081859 -0.000015653  0.077096921
  length of vectors
     7.259232095  7.253852698 13.475255384     0.143089187  0.137883325  0.077096966

VASP's OUTCAR for polymorph S46, relaxed in r2SCAN+rVV10
  FREE ENERGIE OF THE ION-ELECTRON SYSTEM (eV)
  ---------------------------------------------------
  free  energy   TOTEN  =      -402.30848600 eV
  energy  without entropy=     -402.30848600  energy(sigma->0) =     -402.30848600
  in kB     -12.31015   -12.20018   -12.03222     0.20350    -0.23280     0.18013
  external pressure =      -12.18 kB  Pullay stress =        0.00 kB
 VOLUME and BASIS-vectors are now :
 -----------------------------------------------------------------------------
  energy-cutoff  :      600.00
  volume of cell :      666.93
      direct lattice vectors                 reciprocal lattice vectors
     7.211631048 -0.005714245 -0.003787893     0.138685761  0.000424682  0.039102605
    -0.012366362  7.220439247 -0.034559082     0.000110777  0.138505308  0.001961683
    -3.611502012 -0.178555301 12.810904408     0.000041305  0.000373762  0.078075355
  length of vectors
     7.211634306  7.220532541 13.311427442     0.144093492  0.138519244  0.078076261

VASP's OUTCAR for polymorph S58, relaxed in r2SCAN+D3(BJ)
  FREE ENERGIE OF THE ION-ELECTRON SYSTEM (eV)
  ---------------------------------------------------
  free  energy   TOTEN  =      -420.83220424 eV
  energy  without entropy=     -420.83220424  energy(sigma->0) =     -420.83220424
 Edisp (eV)   -2.04129
  in kB     -11.47316   -11.36921   -11.43647     0.01685     0.04123    -0.08588
  external pressure =      -11.43 kB  Pullay stress =        0.00 kB
 VOLUME and BASIS-vectors are now :
 -----------------------------------------------------------------------------
  energy-cutoff  :      600.00
  volume of cell :      694.45
      direct lattice vectors                 reciprocal lattice vectors
     5.220971059 -0.002900280 -0.013784097     0.191572294  0.000997673  0.013820983
    -0.051184929  9.902898092 -0.005371621     0.000104929  0.100991115  0.018494521
    -0.956497502 -2.459456075 13.435524030     0.000196584  0.000041401  0.074451123
  length of vectors
     5.220990061  9.903031828 13.692228366     0.192072796  0.102670656  0.074451394

VASP's OUTCAR for polymorph S58, relaxed in r2SCAN+D4
  FREE ENERGIE OF THE ION-ELECTRON SYSTEM (eV)
  ---------------------------------------------------
  free  energy   TOTEN  =      -420.84021178 eV
  energy  without entropy=     -420.84021178  energy(sigma->0) =     -420.84021178
  Edisp (eV):   -2.04514
  in kB     -11.51920   -11.44090   -11.52858     0.04984     0.00012    -0.11116
  external pressure =      -11.50 kB  Pullay stress =        0.00 kB
 VOLUME and BASIS-vectors are now :
 -----------------------------------------------------------------------------
  energy-cutoff  :      600.00
  volume of cell :      695.83
      direct lattice vectors                 reciprocal lattice vectors
     5.223705092 -0.002900169 -0.014290759     0.191473376  0.000998769  0.013823774
    -0.051208652  9.906226403 -0.006433572     0.000106621  0.100959169  0.018484559
    -0.958280261 -2.461727765 13.451019261     0.000203478  0.000049350  0.074367336
  length of vectors
     5.223725445  9.906360849 13.707965707     0.191974342  0.102637440  0.074367631

VASP's OUTCAR for polymorph S58, relaxed in r2SCAN+rVV10
  FREE ENERGIE OF THE ION-ELECTRON SYSTEM (eV)
  ---------------------------------------------------
  free  energy   TOTEN  =      -402.35200612 eV
  energy  without entropy=     -402.35200612  energy(sigma->0) =     -402.35200612
  in kB     -13.00515   -12.93877   -13.05482    -0.03955     0.11921     0.01772
  external pressure =      -13.00 kB  Pullay stress =        0.00 kB
 VOLUME and BASIS-vectors are now :
 -----------------------------------------------------------------------------
  energy-cutoff  :      600.00
  volume of cell :      682.33
      direct lattice vectors                 reciprocal lattice vectors
     5.201799629  0.000451404  0.010499447     0.192213242  0.000891800  0.013793602
    -0.046411059  9.830693418  0.011150601    -0.000046524  0.101700820  0.018676984
    -0.945822738 -2.449980671 13.338397417    -0.000151264 -0.000085722  0.074945054
  length of vectors
     5.201810245  9.830809295 13.594477981     0.192709598  0.103401589  0.074945256

VASP's OUTCAR for polymorph S65, relaxed in r2SCAN+D3(BJ)
  FREE ENERGIE OF THE ION-ELECTRON SYSTEM (eV)
  ---------------------------------------------------
  free  energy   TOTEN  =      -420.62775681 eV
  energy  without entropy=     -420.62775681  energy(sigma->0) =     -420.62775681
 Edisp (eV)   -2.02057
  in kB     -12.02451   -11.87146   -12.35254    -0.12595    -0.05566    -0.03648
  external pressure =      -12.08 kB  Pullay stress =        0.00 kB
 VOLUME and BASIS-vectors are now :
 -----------------------------------------------------------------------------
  energy-cutoff  :      600.00
  volume of cell :      699.02
      direct lattice vectors                 reciprocal lattice vectors
     7.239036025 -0.004546050  0.001204624     0.138144827 -0.002147041 -0.037472857
     0.112437104  7.276671383 -0.002420556     0.000086322  0.137424096 -0.000126913
     3.599928031  0.009994343 13.270671634    -0.000012524  0.000025261  0.075357515
  length of vectors
     7.239037553  7.277540407 13.750283900     0.143153128  0.137424182  0.075357520

VASP's OUTCAR for polymorph S65, relaxed in r2SCAN+D4
  FREE ENERGIE OF THE ION-ELECTRON SYSTEM (eV)
  ---------------------------------------------------
  free  energy   TOTEN  =      -420.63332010 eV
  energy  without entropy=     -420.63332010  energy(sigma->0) =     -420.63332010
  Edisp (eV):   -2.02281
  in kB     -12.20425   -12.02304   -12.31997    -0.09610    -0.08117    -0.02669
  external pressure =      -12.18 kB  Pullay stress =        0.00 kB
 VOLUME and BASIS-vectors are now :
 -----------------------------------------------------------------------------
  energy-cutoff  :      600.00
  volume of cell :      700.60
      direct lattice vectors                 reciprocal lattice vectors
     7.241928148 -0.004951093  0.001400441     0.138090547 -0.002138486 -0.037421180
     0.112077331  7.279408169 -0.002407534     0.000093942  0.137372317 -0.000126931
     3.601721447  0.009817236 13.290406402    -0.000014534  0.000025110  0.075246164
  length of vectors
     7.241929976  7.280271314 13.769800147     0.143087096  0.137372408  0.075246170

VASP's OUTCAR for polymorph S65, relaxed in r2SCAN+rVV10
  FREE ENERGIE OF THE ION-ELECTRON SYSTEM (eV)
  ---------------------------------------------------
  free  energy   TOTEN  =      -402.08234484 eV
  energy  without entropy=     -402.08234484  energy(sigma->0) =     -402.08234484
  in kB     -12.62419   -12.74351   -12.57942     0.00691     0.00325     0.04786
  external pressure =      -12.65 kB  Pullay stress =        0.00 kB
 VOLUME and BASIS-vectors are now :
 -----------------------------------------------------------------------------
  energy-cutoff  :      600.00
  volume of cell :      684.63
      direct lattice vectors                 reciprocal lattice vectors
     7.205900514  0.014452117  0.032864949     0.138950977 -0.002034509 -0.037654421
     0.102027145  7.232409117 -0.014278065    -0.000276819  0.138270205 -0.000108582
     3.564691044  0.017465695 13.153349691    -0.000347483  0.000155177  0.076120227
  length of vectors
     7.205989952  7.233142819 13.627836783     0.143976972  0.138270525  0.076121178

VASP's OUTCAR for polymorph S63, relaxed in r2SCAN+D3(BJ)
  FREE ENERGIE OF THE ION-ELECTRON SYSTEM (eV)
  ---------------------------------------------------
  free  energy   TOTEN  =      -420.76441371 eV
  energy  without entropy=     -420.76441371  energy(sigma->0) =     -420.76441371
 Edisp (eV)   -2.03897
  in kB     -12.34514   -11.89239   -12.00474    -0.01866    -0.27615    -0.12544
  external pressure =      -12.08 kB  Pullay stress =        0.00 kB
 VOLUME and BASIS-vectors are now :
 -----------------------------------------------------------------------------
  energy-cutoff  :      600.00
  volume of cell :      696.68
      direct lattice vectors                 reciprocal lattice vectors
     5.252124717  0.001244132  0.011230916     0.190476833 -0.000449207 -0.036285697
     0.023697384  9.776199647  0.003369458     0.000012943  0.102295197 -0.017384951
     2.591418568  2.306684096 13.574743145    -0.000157592 -0.000025020  0.073700555
  length of vectors
     5.252136872  9.776228948 14.011063241     0.193902752  0.103761959  0.073700727

VASP's OUTCAR for polymorph S63, relaxed in r2SCAN+D4
  FREE ENERGIE OF THE ION-ELECTRON SYSTEM (eV)
  ---------------------------------------------------
  free  energy   TOTEN  =      -420.77192778 eV
  energy  without entropy=     -420.77192778  energy(sigma->0) =     -420.77192778
  Edisp (eV):   -2.04292
  in kB     -12.27262   -11.91517   -11.90136     0.01900    -0.11610    -0.15088
  external pressure =      -12.03 kB  Pullay stress =        0.00 kB
 VOLUME and BASIS-vectors are now :
 -----------------------------------------------------------------------------
  energy-cutoff  :      600.00
  volume of cell :      697.78
      direct lattice vectors                 reciprocal lattice vectors
     5.254482443 -0.000129962  0.002322017     0.190329909 -0.000491552 -0.036704555
     0.025624036  9.781742691  0.001874120     0.000010198  0.102234571 -0.017355894
     2.624372142  2.304762780 13.577704634    -0.000032551 -0.000014027  0.073658824
  length of vectors
     5.254482958  9.781776432 14.019747635     0.193837407  0.103697322  0.073658833

VASP's OUTCAR for polymorph S63, relaxed in r2SCAN+rVV10
  FREE ENERGIE OF THE ION-ELECTRON SYSTEM (eV)
  ---------------------------------------------------
  free  energy   TOTEN  =      -402.27089685 eV
  energy  without entropy=     -402.27089685  energy(sigma->0) =     -402.27089685
  in kB     -13.18790   -13.18084   -13.00653     0.07740    -0.17003    -0.00243
  external pressure =      -13.13 kB  Pullay stress =        0.00 kB
 VOLUME and BASIS-vectors are now :
 -----------------------------------------------------------------------------
  energy-cutoff  :      600.00
  volume of cell :      683.41
      direct lattice vectors                 reciprocal lattice vectors
     5.231108602 -0.003968262  0.018176416     0.191286882 -0.000715286 -0.035501739
     0.028805740  9.705629557 -0.040340089     0.000140363  0.102958095 -0.017918230
     2.506765021  2.339008397 13.459571640    -0.000257902  0.000309545  0.074290809
  length of vectors
     5.231141685  9.705756137 13.889380831     0.194554765  0.104505751  0.074291902

VASP's OUTCAR for polymorph S80, relaxed in r2SCAN+D3(BJ)
  FREE ENERGIE OF THE ION-ELECTRON SYSTEM (eV)
  ---------------------------------------------------
  free  energy   TOTEN  =      -420.92727265 eV
  energy  without entropy=     -420.92727265  energy(sigma->0) =     -420.92727265
 Edisp (eV)   -2.11148
  in kB     -13.27898   -13.29925   -13.24453     0.03424     0.20496    -0.05271
  external pressure =      -13.27 kB  Pullay stress =        0.00 kB
 VOLUME and BASIS-vectors are now :
 -----------------------------------------------------------------------------
  energy-cutoff  :      600.00
  volume of cell :      665.85
      direct lattice vectors                 reciprocal lattice vectors
     5.258655741 -0.005036003 -0.021479889     0.190123173 -0.000181648 -0.009626121
     0.010432075  9.807673028  0.020967118    -0.000054959  0.102040952 -0.037378719
     0.658562633  4.732289986 12.917809739     0.000316228 -0.000165926  0.077457168
  length of vectors
     5.258702022  9.807700988 13.773092671     0.190366794  0.108671651  0.077457991

VASP's OUTCAR for polymorph S80, relaxed in r2SCAN+D4
  FREE ENERGIE OF THE ION-ELECTRON SYSTEM (eV)
  ---------------------------------------------------
  free  energy   TOTEN  =      -420.92716000 eV
  energy  without entropy=     -420.92716000  energy(sigma->0) =     -420.92716000
  Edisp (eV):   -2.10805
  in kB     -13.31161   -13.21327   -13.23598     0.03656     0.21222    -0.06328
  external pressure =      -13.25 kB  Pullay stress =        0.00 kB
 VOLUME and BASIS-vectors are now :
 -----------------------------------------------------------------------------
  energy-cutoff  :      600.00
  volume of cell :      667.06
      direct lattice vectors                 reciprocal lattice vectors
     5.260066735 -0.005437068 -0.020750782     0.190073441 -0.000168443 -0.009642892
     0.009693644  9.812838019  0.019661905    -0.000041840  0.101982151 -0.037327026
     0.660184061  4.732986058 12.930375779     0.000305095 -0.000155344  0.077378557
  length of vectors
     5.260110475  9.812862505 13.785195603     0.190317963  0.108598654  0.077379315

VASP's OUTCAR for polymorph S108, relaxed in r2SCAN+D3(BJ)
  FREE ENERGIE OF THE ION-ELECTRON SYSTEM (eV)
  ---------------------------------------------------
  free  energy   TOTEN  =      -420.68736700 eV
  energy  without entropy=     -420.68736700  energy(sigma->0) =     -420.68736700
 Edisp (eV)   -2.03949
  in kB     -12.27895   -12.28252   -12.00920    -0.09958    -0.02150    -0.09928
  external pressure =      -12.19 kB  Pullay stress =        0.00 kB
 VOLUME and BASIS-vectors are now :
 -----------------------------------------------------------------------------
  energy-cutoff  :      600.00
  volume of cell :      696.71
      direct lattice vectors                 reciprocal lattice vectors
     5.274589900  0.000507673 -0.024908471     0.189490799 -0.000878147 -0.020643326
     0.048135864  9.749754090  0.027107332    -0.000122148  0.102633392 -0.023774150
     1.490652212  3.140404565 13.549518863     0.000348591 -0.000206944  0.073812972
  length of vectors
     5.274648737  9.749910598 13.988339653     0.190613958  0.105351024  0.073814085

VASP's OUTCAR for polymorph S108, relaxed in r2SCAN+D4
  FREE ENERGIE OF THE ION-ELECTRON SYSTEM (eV)
  ---------------------------------------------------
  free  energy   TOTEN  =      -420.69582038 eV
  energy  without entropy=     -420.69582038  energy(sigma->0) =     -420.69582038
  Edisp (eV):   -2.04582
  in kB     -12.04121   -11.90364   -11.90149    -0.15031     0.12724     0.03639
  external pressure =      -11.95 kB  Pullay stress =        0.00 kB
 VOLUME and BASIS-vectors are now :
 -----------------------------------------------------------------------------
  energy-cutoff  :      600.00
  volume of cell :      697.43
      direct lattice vectors                 reciprocal lattice vectors
     5.275349077  0.000223330 -0.002972541     0.189549998 -0.000950257 -0.019445793
     0.049846236  9.748886696  0.009483258    -0.000017960  0.102599414 -0.024164949
     1.407470006  3.194783440 13.563348817     0.000041554 -0.000071944  0.073740739
  length of vectors
     5.275349919  9.749018740 14.005429097     0.190547222  0.105406758  0.073740785

VASP's OUTCAR for polymorph S108, relaxed in r2SCAN+rVV10
  FREE ENERGIE OF THE ION-ELECTRON SYSTEM (eV)
  ---------------------------------------------------
  free  energy   TOTEN  =      -402.20470592 eV
  energy  without entropy=     -402.20470592  energy(sigma->0) =     -402.20470592
  in kB     -12.17175   -11.69590   -12.41961    -0.16239    -0.09716     0.15834
  external pressure =      -12.10 kB  Pullay stress =        0.00 kB
 VOLUME and BASIS-vectors are now :
 -----------------------------------------------------------------------------
  energy-cutoff  :      600.00
  volume of cell :      675.90
      direct lattice vectors                 reciprocal lattice vectors
     5.259787354 -0.002441320  0.026829664     0.190227759 -0.000955445 -0.020868396
     0.051396890  9.619261059  0.028101864     0.000168244  0.104025895 -0.023517533
     1.482473753  3.021405773 13.375291298    -0.000381934 -0.000216645  0.074855998
  length of vectors
     5.259856348  9.619439416 13.792209343     0.191371375  0.106651252  0.074857286

VASP's OUTCAR for VF5, relaxed in r2SCAN+D3(BJ)
  FREE ENERGIE OF THE ION-ELECTRON SYSTEM (eV)
  ---------------------------------------------------
  free  energy   TOTEN  =      -395.56464891 eV
  energy  without entropy=     -395.56464891  energy(sigma->0) =     -395.56464891
 Edisp (eV)   -1.88268
  in kB      -7.65613    -7.82858    -7.59626     0.00000     0.00000     0.00000
  external pressure =       -7.69 kB  Pullay stress =        0.00 kB
 VOLUME and BASIS-vectors are now :
 -----------------------------------------------------------------------------
  energy-cutoff  :      600.00
  volume of cell :      638.60
      direct lattice vectors                 reciprocal lattice vectors
     0.000000000 -5.396014460  0.000000000     0.000000000 -0.185321964  0.000000000
    -7.400204618  0.000000000  0.000000000    -0.135131399  0.000000000  0.000000000
     0.000000000  0.000000000-15.992226236     0.000000000  0.000000000 -0.062530381
  length of vectors
     5.396014460  7.400204618 15.992226236     0.185321964  0.135131399  0.062530381

VASP's OUTCAR for VF5, relaxed in r2SCAN+D4
  FREE ENERGIE OF THE ION-ELECTRON SYSTEM (eV)
  ---------------------------------------------------
  free  energy   TOTEN  =      -395.32462346 eV
  energy  without entropy=     -395.32462346  energy(sigma->0) =     -395.32462346
  Edisp (eV):   -1.63819
  in kB      -6.69255    -7.05044    -7.16509     0.00000     0.00000     0.00000
  external pressure =       -6.97 kB  Pullay stress =        0.00 kB
 VOLUME and BASIS-vectors are now :
 -----------------------------------------------------------------------------
  energy-cutoff  :      600.00
  volume of cell :      640.24
      direct lattice vectors                 reciprocal lattice vectors
     0.000000000 -5.394833068  0.000000000     0.000000000 -0.185362547  0.000000000
    -7.407906895  0.000000000  0.000000000    -0.134990897  0.000000000  0.000000000
     0.000000000  0.000000000-16.020334116     0.000000000  0.000000000 -0.062420671
  length of vectors
     5.394833068  7.407906895 16.020334116     0.185362547  0.134990897  0.062420671

VASP's OUTCAR for CoF3, relaxed in r2SCAN+D3(BJ)
  FREE ENERGIE OF THE ION-ELECTRON SYSTEM (eV)
  ---------------------------------------------------
  free  energy   TOTEN  =       -64.52358432 eV
  energy  without entropy=      -64.51871271  energy(sigma->0) =      -64.52114852
 Edisp (eV)   -0.35406
  in kB     -15.77422   -15.77422   -15.99571    -0.00000    -0.00000     0.00000
  external pressure =      -15.85 kB  Pullay stress =        0.00 kB
 VOLUME and BASIS-vectors are now :
 -----------------------------------------------------------------------------
  energy-cutoff  :      600.00
  volume of cell :       92.09
      direct lattice vectors                 reciprocal lattice vectors
    -4.953151176 -0.000000000  0.000000000    -0.201891678 -0.116562214  0.153810302
     2.476575588 -4.289554747 -0.000000000     0.000000000 -0.233124429  0.076905151
     2.476575588  1.429851582  4.334343402     0.000000000 -0.000000000  0.230715453
  length of vectors
     4.953151176  4.953151176  5.192729043     0.279293051  0.245481978  0.230715453

VASP's OUTCAR for CoF3, relaxed in r2SCAN+D4
  FREE ENERGIE OF THE ION-ELECTRON SYSTEM (eV)
  ---------------------------------------------------
  free  energy   TOTEN  =       -64.54061240 eV
  energy  without entropy=      -64.53573304  energy(sigma->0) =      -64.53817272
  Edisp (eV):   -0.37094
  in kB     -15.77920   -15.77920   -16.00244    -0.00000    -0.00000     0.00000
  external pressure =      -15.85 kB  Pullay stress =        0.00 kB
 VOLUME and BASIS-vectors are now :
 -----------------------------------------------------------------------------
  energy-cutoff  :      600.00
  volume of cell :       92.14
      direct lattice vectors                 reciprocal lattice vectors
    -4.954331247 -0.000000000  0.000000000    -0.201843589 -0.116534450  0.153809853
     2.477165623 -4.290576719 -0.000000000     0.000000000 -0.233068901  0.076904926
     2.477165623  1.430192240  4.334356058     0.000000000 -0.000000000  0.230714779
  length of vectors
     4.954331247  4.954331247  5.193114846     0.279246456  0.245429176  0.230714779

VASP's OUTCAR for VF5 gas, relaxed in r2SCAN+D3(BJ)
  FREE ENERGIE OF THE ION-ELECTRON SYSTEM (eV)
  ---------------------------------------------------
  free  energy   TOTEN  =       -48.89094680 eV
  energy  without entropy=      -48.89094680  energy(sigma->0) =      -48.89094680
 Edisp (eV)   -0.02359
  in kB      -0.15863    -0.19394    -0.21731    -0.00523    -0.00347    -0.00277
  external pressure =       -0.19 kB  Pullay stress =        0.00 kB
 VOLUME and BASIS-vectors are now :
 -----------------------------------------------------------------------------
  energy-cutoff  :      600.00
  volume of cell :     2608.67
      direct lattice vectors                 reciprocal lattice vectors
    13.427660000  0.000000000  0.000000000     0.074473140 -0.000000000 -0.000000000
     0.000000000 13.731650000  0.000000000    -0.000000000  0.072824460 -0.000000000
     0.000000000  0.000000000 14.148060000    -0.000000000 -0.000000000  0.070681069
  length of vectors
    13.427660000 13.731650000 14.148060000     0.074473140  0.072824460  0.070681069

VASP's OUTCAR for VF5 gas, relaxed in r2SCAN+D4
  FREE ENERGIE OF THE ION-ELECTRON SYSTEM (eV)
  ---------------------------------------------------
  free  energy   TOTEN  =       -48.89189518 eV
  energy  without entropy=      -48.89189518  energy(sigma->0) =      -48.89189518
  Edisp (eV):   -0.02457
  in kB      -0.16108    -0.19658    -0.21925    -0.00441    -0.00353    -0.00280
  external pressure =       -0.19 kB  Pullay stress =        0.00 kB
 VOLUME and BASIS-vectors are now :
 -----------------------------------------------------------------------------
  energy-cutoff  :      600.00
  volume of cell :     2608.67
      direct lattice vectors                 reciprocal lattice vectors
    13.427660000  0.000000000 -0.000000000     0.074473140 -0.000000000 -0.000000000
     0.000000000 13.731650000 -0.000000000    -0.000000000  0.072824460 -0.000000000
     0.000000000  0.000000000 14.148060000     0.000000000  0.000000000  0.070681069
  length of vectors
    13.427660000 13.731650000 14.148060000     0.074473140  0.072824460  0.070681069

VASP's OUTCAR for VF5 gas, relaxed in r2SCAN+rVV10
  FREE ENERGIE OF THE ION-ELECTRON SYSTEM (eV)
  ---------------------------------------------------
  free  energy   TOTEN  =       -46.9026887688 eV
  energy  without entropy=      -46.9026887688  energy(sigma->0) =      -46.90268877
  in kB       -0.1627052     -0.1975687     -0.2210582     -0.0044846     -0.0047765     -0.0034165
  external PRESSURE =      -0.1937774 kB  Pullay stress =       0.0000000 kB
 VOLUME and BASIS-vectors are now :
 -----------------------------------------------------------------------------
  energy-cutoff  :      600.00
  volume of cell :     2608.67
      direct lattice vectors                 reciprocal lattice vectors
    13.427660000  0.000000000  0.000000000     0.074473140 -0.000000000 -0.000000000
     0.000000000 13.731650000  0.000000000     0.000000000  0.072824460 -0.000000000
     0.000000000  0.000000000 14.148060000     0.000000000 -0.000000000  0.070681069
  length of vectors
    13.427660000 13.731650000 14.148060000     0.074473140  0.072824460  0.070681069
